# Powder patterns and thermal motion: Ga2Ir3Pb3O12, polymorph S58

DFT here is VASP in r²SCAN+rVV10.

The nominal charges in Ga2Ir3Pb3O12 are Ga +3, Ir +4, Pb +2 and O -2.

Conventional cell of polymorph S58 at 300 K, from DFT's static cell and the learned potential's expansion by zero-point and thermal motion together
| Space group | a (Å) | b | c | α (°) | β | γ |
| --- | --- | --- | --- | --- | --- | --- |
| P1 | 6.104 | 7.042 | 7.609 | 67.4 | 82.8 | 68.2 |

Its highest X-ray peaks from 2θ = 3.1° to 70°, simulated for a wavelength of 1.5406 Å and lines 0.12° wide, each given by the reflection that adds the most at its top, and how far the learned potential's own cell would shift that
| h k l | d (Å) | 2θ (°) | Peak's height (highest = 100) | Shift in 2θ (°) |
| --- | --- | --- | --- | --- |
| 1 −1 0 | 3.566 | 24.95 | 87 | 0.00 |
| 1 1 2 | 3.401 | 26.19 | 77 | 0.01 |
| 1 0 −2 | 3.012 | 29.64 | 78 | 0.08 |
| 0 2 2 | 2.881 | 31.02 | 71 | −0.24 |
| 0 1 −2 | 2.649 | 33.81 | 100 | 0.26 |
| 2 0 1 | 2.609 | 34.34 | 59 | 0.13 |

Mean square displacements in S58 at 300 K, in the learned potential (Å²)
| O | Ga | Ir | Pb |
| --- | --- | --- | --- |
| 0.0077 | 0.0059 | 0.0045 | 0.0089 |

Limits and warnings
Texture, absorption, anomalous scattering and diffuse scattering are left out.
The neutron pattern is the nuclei's alone, with no magnetic lines.
Neutrons are strongly absorbed by natural Ir, and that absorption is left out.
No separate long-range electric term is added to the phonons, so the splitting of longitudinal from transverse optical modes is missing at Γ and rough near it.
